# Thermal conductivity of the lattice: AlAsXeO5, polymorph S6

The nominal charges in AlAsXeO5 are Al +3, As +5, Xe +2 and O -2.

Thermal conductivity of the lattice of polymorph S6, from three-phonon and isotope scattering in the learned potential (phono3py, relaxation times, with the terms between branches)
| T (K) | Mean over directions (W/(m K)) | Share from coherence between branches |
| --- | --- | --- |
| 100 | 3.70 | 10% |
| 200 | 2.31 | 16% |
| 300 | 1.76 | 22% |
| 600 | 1.17 | 36% |
| 900 | 0.957 | 47% |

At 300 K, in W/(m K)
| Mean | Error bar | Along a | Along b | Along c | Mean with 30 nm grains |
| --- | --- | --- | --- | --- | --- |
| 1.76 | ±0.22 | 2.62 | 2.46 | 0.237 | 1.54 |

Sources of the error bar of S6, added in quadrature
| Source | Arithmetic | Change (W/(m K)) |
| --- | --- | --- |
| Mesh, carried on to an endless one | (1.761 − 1.758)/(∛(96/24) − 1) | 0.005 |
| Range of the constants | 1.973 − 1.758 | 0.215 |

Diffusivity κ/C and effusivity √(κC) of S6, from the mean conductivity and the harmonic heat capacity
| T (K) | κ (W/(m K)) | C (MJ/(m³ K)) | Diffusivity (mm²/s) | Effusivity (W √s/(m² K)) |
| --- | --- | --- | --- | --- |
| 100 | 3.70 | 0.837 | 4.42 | 1760 |
| 300 | 1.76 | 1.44 | 1.22 | 1590 |
| 600 | 1.17 | 1.76 | 0.664 | 1430 |

The modes of S6 at 300 K, with medians weighted by the heat carried as particles
| Median frequency (THz) | Speed (km/s) | Lifetime (ps) | Mean free path (nm) |
| --- | --- | --- | --- |
| 3.1 | 2.93 | 1.7 | 4.5 |

Anharmonicity of S6
| T (K) | Width ÷ frequency, capped at 100%, mean by heat capacity | Heat capacity in overdamped modes | Anharmonic share of the rms force |
| --- | --- | --- | --- |
| 100 | 6.5% | 0.0% | 30% |
| 300 | 11.3% | 3.6% | 51% |
| 600 | 14.4% | 7.2% | 68% |

Limits and warnings
The bar is the mean's alone, and covers the mesh and the range of the third-order constants, but those constants weren't tested against DFT for S6. It doesn't cover the harmonic supercell's size, four-phonon scattering, the shift of frequencies with temperature or defects, which may matter more.
The formula for the coherence counts beating within one layer, chain or molecular unit as flow, even where no force joins that unit to the next. So it can overstate the conductivity across weak bonds, and with it the mean, which the bar doesn't cover.
The cell of S6 nearly repeats one of 32 atoms. In such a cell this method tends to give too low a conductivity and too high a share from coherence, which the bar doesn't cover.
In S6 the modes' widths at 300 K average 11% of their frequencies, counting none as over 100%, and modes wider than their frequency hold 3.6% of the heat capacity. The theory takes the widths to be small, so the value is far rougher than its bar.
With the force constants interpolated between the supercell's own wave vectors, S6 has imaginary modes down to 0.34i THz, which are left out of any sum that meets them. At q = (0, 0, 1/2) in the conventional cell's reciprocal axes, interpolation gives 0.34i THz, and a supercell that holds that wave vector gives 0.19 THz. So that mode is an artefact of the interpolation. False softness tends to overstate the atoms' thermal motion, and makes other values that hang on the lowest modes less sure.
The potential has no spins, so magnetic order, its heat capacity and its coupling to the lattice are left out.
In S6 51% of the rms force at 300 K isn't harmonic, so its values at that temperature and above are rough.
For Xe in S6 44% of the rms force isn't harmonic at 100 K, so that element's motion is rough from there.
No separate long-range electric term is added to the phonons, so the splitting of longitudinal from transverse optical modes is missing at Γ and rough near it.
The values are for a perfect crystal, and assume that the phase survives at each temperature.

Wall time and hardware
The test of anharmonicity, the third-order constants and phono3py's three runs, in the learned potential, for S6 (64 atoms in the cell): 4,073 s on one H100 and 20 CPU cores, both shared with up to five other calculations.
